# Thermodynamic integration for S248: BaZn3Au5

Its self-consistent runs, the preliminary ones and those for corrections included. Energies and band edges depend on the cutoff and k-points, and different programs and functionals share no zero
| Program | Functional | Cutoff (eV) | Cell | Å³/atom | k-points | Energy (eV) | Pressure (GPa) | Largest force (eV/Å) |
| --- | --- | --- | --- | --- | --- | --- | --- | --- |
| VASP | r2scan+rvv10 | 600 | Ba2Au10Zn6 | 20.176 | 71 | −607.56881 | −0.060 | 0.0686 |
| VASP | r2scan+rvv10 | 600 | Ba4Au20Zn12 | 22.509 | 19 | −1206.09144 | −3.327 | 2.8968 |
| VASP | r2scan+rvv10 | 600 | Ba4Au20Zn12 | 22.086 | 19 | −1207.20631 | −1.728 | 2.0485 |
| VASP | r2scan+rvv10 | 600 | Ba4Au20Zn12 | 23.609 | 19 | −1202.85969 | −3.734 | 1.7187 |
| VASP | r2scan+rvv10 | 600 | Ba4Au20Zn12 | 20.414 | 19 | −1213.82176 | −0.118 | 1.3019 |
| VASP | r2scan+rvv10 | 600 | Ba4Au20Zn12 | 25.414 | 19 | −1197.25853 | −2.152 | 2.9104 |
| VASP | r2scan+rvv10 | 600 | Ba4Au20Zn12 | 23.673 | 19 | −1202.69542 | −2.207 | 2.9396 |
| VASP | r2scan+rvv10 | 600 | Ba4Au20Zn12 | 21.305 | 19 | −1209.97370 | −1.278 | 1.8064 |
| VASP | r2scan+rvv10 | 600 | Ba4Au20Zn12 | 20.869 | 19 | −1211.84785 | −0.422 | 2.4476 |
| VASP | r2scan+rvv10 | 600 | Ba4Au20Zn12 | 24.478 | 19 | −1202.65810 | −2.889 | 3.1376 |
| VASP | r2scan+rvv10 | 600 | Ba4Au20Zn12 | 21.238 | 19 | −1212.09930 | −1.860 | 1.7749 |
| VASP | r2scan+rvv10 | 600 | Ba4Au20Zn12 | 20.636 | 19 | −1213.67523 | −0.661 | 1.2795 |
| VASP | r2scan+rvv10 | 600 | Ba4Au20Zn12 | 20.163 | 19 | −1212.16377 | 0.999 | 1.5356 |
| VASP | r2scan+rvv10 | 600 | Ba4Au20Zn12 | 25.274 | 19 | −1198.03083 | −2.359 | 2.4923 |
